# Fermi surface and conduction: TlPPo3, polymorph S4

The nominal charges in TlPPo3 are Tl +1, P +5 and Po -2.

The Fermi surface of state S4, which stands for 100% of the polymorph at 300 K (VASP, r²SCAN without spin polarisation or U; no spin–orbit coupling; BoltzTraP2; directions are Cartesian; ± is the change on a mesh twice as coarse)
| Quantity at 300 K | Value |
| --- | --- |
| Bands that are partly filled | 13 |
| The widest one's width (eV) | 2.19 |
| States per eV and atom | 0.33 ± 0.04 |
| Mean σ/τ (10¹⁹ S/(m s)) | 26 ± 8 |
| Unscreened plasma energy along (0.00, 0.00, 1.00) (eV) | 1.3 ± 0.7 |
| Unscreened plasma energy along (0.00, 1.00, 0.00) (eV) | 2.6 ± 1.7 |
| Unscreened plasma energy along (1.00, 0.00, 0.00) (eV) | 5.5 ± 0.4 |
| Root mean square speed (10⁶ m/s) | 0.73 |
| Resistivity times free path, for grains side by side (10⁻¹⁶ Ω m²) | 31 ± 10 |
| Seebeck coefficient with one time between collisions (μV/K) | −7.3 ± 1.3 |

Conditions
Two bands touch within 0.1 eV of the Fermi level. The Fourier series rounds that crossing, which tends to make the density of states too high and the speeds too low. Spin–orbit coupling, which is strong on Tl and Po, may split bands and reshape the sheets.

Wall time and hardware
VASP, r²SCAN, the density and the bands on the dense mesh, with their sums; 40 atoms; 5707 s on 60 CPUs (AMD EPYC)
